# Powder patterns and thermal motion: Co3Mo5F26, polymorph F2

DFT here is VASP in r²SCAN+rVV10.

The nominal charges in Co3Mo5F26 are Co +2, Mo +4 and F -1.

Conventional cell of polymorph F2 at 300 K, from DFT's static cell and the learned potential's expansion by zero-point and thermal motion together
Polymorph F2's values are those of ordering F2-1 (P1, 34 atoms) alone. It stands for 100% of the weight at 300 K, which is its own and that of any other orderings that weren't calculated and are assigned to it. It is periodic, so disorder among the sites isn't included.
| Space group | a (Å) | b | c | α (°) | β | γ |
| --- | --- | --- | --- | --- | --- | --- |
| P1 | 7.561 | 7.560 | 7.673 | 89.3 | 89.6 | 84.9 |

Its highest X-ray peaks from 2θ = 3.1° to 70°, simulated for a wavelength of 1.5406 Å and lines 0.12° wide, each given by the reflection that adds the most at its top, and how far the learned potential's own cell would shift that
| h k l | d (Å) | 2θ (°) | Peak's height (highest = 100) | Shift in 2θ (°) |
| --- | --- | --- | --- | --- |
| 0 0 2 | 3.836 | 23.17 | 74 | −0.07 |
| 0 2 0 | 3.765 | 23.61 | 100 | −0.16 |
| 2 1 0 | 3.494 | 25.47 | 20 | −0.27 |
| 2 −1 0 | 3.255 | 27.38 | 20 | −0.09 |
| 2 0 2 | 2.695 | 33.21 | 15 | −0.10 |
| 4 1 0 | 1.866 | 48.76 | 16 | −0.46 |

Mean square displacements in F2 at 300 K, in the learned potential (Å²)
| F | Co | Mo |
| --- | --- | --- |
| 0.0174 | 0.0079 | 0.0060 |

Limits and warnings
Texture, absorption, anomalous scattering and diffuse scattering are left out.
Each ordering is periodic, so lines that come only from its order would be weaker, broader or absent in a disordered sample.
The neutron pattern is the nuclei's alone, with no magnetic lines.
For Co in F2 45% of the rms force isn't harmonic at 600 K, so that element's motion is rough from there.
No separate long-range electric term is added to the phonons, so the splitting of longitudinal from transverse optical modes is missing at Γ and rough near it.
Fluorescence from Co would raise the background at this wavelength (copper Kα₁).




Further known sources of error: the mesh of k-points or wave vectors.